# More states and competing phases in DFT: Ba2Ge3Br16

DFT here is VASP in r²SCAN+rVV10.

S9, as DFT relaxed it:
P1; a 8.376, b 9.921, c 19.318, α 84.8, β 79.5, γ 89.9
Ba 0.055 0.540 0.031
Ba 0.059 0.042 0.019
Ba 0.570 0.802 0.970
Ba 0.566 0.300 0.982
Ge 0.560 0.872 0.718
Ge 0.066 0.474 0.282
Ge 0.701 0.980 0.271
Ge 0.923 0.364 0.729
Ge 0.468 0.422 0.493
Ge 0.156 0.924 0.509
Br 0.625 0.739 0.627
Br 0.327 0.513 0.225
Br 0.035 0.248 0.318
Br 0.299 0.830 0.775
Br 0.026 0.155 0.753
Br 0.240 0.788 0.084
Br 0.954 0.315 0.936
Br 0.960 0.953 0.209
Br 0.660 0.542 0.071
Br 0.665 0.390 0.792
Br 0.538 0.814 0.247
Br 0.724 0.956 0.388
Br 0.883 0.526 0.207
Br 0.589 0.098 0.683
Br 0.742 0.819 0.793
Br 0.001 0.607 0.373
Br 0.223 0.271 0.092
Br 0.385 0.554 0.917
Br 0.965 0.799 0.929
Br 0.402 0.071 0.908
Br 0.527 0.641 0.449
Br 0.097 0.705 0.553
Br 0.696 0.298 0.464
Br 0.927 0.048 0.537
Br 0.233 0.937 0.389
Br 0.267 0.337 0.443
Br 0.390 0.408 0.613
Br 0.356 0.010 0.558
Br 0.900 0.390 0.613
Br 0.672 0.027 0.064
Br 0.085 0.530 0.755
Br 0.599 0.188 0.247
Ba has 7 Br at 3.20–3.64 Å; Ge has 4 Br at 2.28–2.31 Å.

The relaxation of S9 on the coarser k-mesh, printed by the script:
step   energy/eV  volume/Å³  force/(eV/Å)  pressure/GPa  cycles
   1  -656.93246   1565.238        0.2801         0.645      12
   2  -656.93006   1596.744        0.2783         0.484      11
   3  -657.00148   1578.036        0.0189         0.019      11
   4  -657.00267   1571.958        0.0195         0.032      10

VASP's OSZICAR for S9, on the final 3×3×2 k-mesh:
       N       E                     dE             d eps       ncg     rms          rms(c)
DAV:   1    -0.657036373875E+03   -0.65704E+03   -0.74103E+00  5552   0.119E+01    0.171E+00
DAV:   2    -0.657028732374E+03    0.76415E-02   -0.90650E-01  7248   0.501E+00    0.148E+00
DAV:   3    -0.657020418917E+03    0.83135E-02   -0.12124E-01  7544   0.120E+00    0.106E+00
DAV:   4    -0.657009796243E+03    0.10623E-01   -0.23762E-02  7288   0.747E-01    0.607E-01
DAV:   5    -0.657006472229E+03    0.33240E-02   -0.12580E-02  7280   0.394E-01    0.158E-01
DAV:   6    -0.657006020145E+03    0.45208E-03   -0.59119E-03  7408   0.207E-01    0.721E-02
DAV:   7    -0.657005786322E+03    0.23382E-03   -0.34793E-04  7024   0.688E-02    0.446E-02
DAV:   8    -0.657005669914E+03    0.11641E-03   -0.18303E-04  5544   0.507E-02    0.162E-02
DAV:   9    -0.657005656526E+03    0.13388E-04   -0.20266E-04  5272   0.377E-02    0.113E-02
DAV:  10    -0.657005662371E+03   -0.58451E-05   -0.45657E-05  4624   0.220E-02
   1 F= -.65700566E+03 E0= -.65700566E+03  d E =-.803897E-27

S10, as DFT relaxed it:
P1; a 8.344, b 9.928, c 19.595, α 99.3, β 100.1, γ 90.2
Ba 0.922 0.460 0.023
Ba 0.930 0.960 0.027
Ba 0.419 0.195 0.977
Ba 0.410 0.696 0.974
Ge 0.431 0.138 0.721
Ge 0.911 0.518 0.279
Ge 0.279 0.022 0.272
Ge 0.061 0.636 0.728
Ge 0.515 0.577 0.494
Ge 0.826 0.082 0.507
Br 0.396 0.344 0.683
Br 0.646 0.528 0.226
Br 0.981 0.699 0.367
Br 0.695 0.129 0.774
Br 0.900 0.816 0.753
Br 0.756 0.229 0.090
Br 0.022 0.681 0.933
Br 0.019 0.964 0.211
Br 0.317 0.476 0.068
Br 0.321 0.693 0.790
Br 0.383 0.217 0.248
Br 0.254 0.056 0.388
Br 0.089 0.528 0.202
Br 0.360 0.958 0.633
Br 0.252 0.128 0.799
Br 0.945 0.314 0.318
Br 0.743 0.730 0.086
Br 0.585 0.426 0.911
Br 0.024 0.180 0.932
Br 0.597 0.925 0.915
Br 0.288 0.436 0.464
Br 0.053 0.222 0.537
Br 0.452 0.774 0.451
Br 0.888 0.885 0.550
Br 0.750 0.038 0.387
Br 0.719 0.471 0.445
Br 0.591 0.620 0.613
Br 0.622 0.189 0.556
Br 0.085 0.602 0.612
Br 0.319 0.974 0.067
Br 0.957 0.440 0.752
Br 0.440 0.842 0.248
Ba has 7 Br at 3.20–3.54 Å; Ge has 4 Br at 2.28–2.31 Å.

The relaxation of S10 on the coarser k-mesh, printed by the script:
step   energy/eV  volume/Å³  force/(eV/Å)  pressure/GPa  cycles
   1   -656.9236   1566.815        0.2735         0.646      10
   2  -656.92269   1598.353         0.272         0.491      11
   3   -656.9924   1581.316        0.0153         0.007      11
   4  -656.99322   1576.508         0.025         0.026      11

VASP's OSZICAR for S10, on the final 3×3×2 k-mesh:
       N       E                     dE             d eps       ncg     rms          rms(c)
DAV:   1    -0.657029863068E+03   -0.65703E+03   -0.74624E+00  5656   0.123E+01    0.173E+00
DAV:   2    -0.657020746276E+03    0.91168E-02   -0.91754E-01  7248   0.498E+00    0.153E+00
DAV:   3    -0.657012972231E+03    0.77740E-02   -0.11284E-01  7568   0.118E+00    0.110E+00
DAV:   4    -0.657000951164E+03    0.12021E-01   -0.23734E-02  7264   0.758E-01    0.619E-01
DAV:   5    -0.656997150384E+03    0.38008E-02   -0.15621E-02  7296   0.423E-01    0.155E-01
DAV:   6    -0.656996779019E+03    0.37137E-03   -0.65813E-03  7208   0.225E-01    0.747E-02
DAV:   7    -0.656996544885E+03    0.23413E-03   -0.45632E-04  7016   0.772E-02    0.525E-02
DAV:   8    -0.656996446769E+03    0.98116E-04   -0.20984E-04  5624   0.506E-02    0.182E-02
DAV:   9    -0.656996440350E+03    0.64198E-05   -0.16905E-04  5200   0.363E-02    0.128E-02
DAV:  10    -0.656996443296E+03   -0.29464E-05   -0.28063E-05  4136   0.206E-02
   1 F= -.65699644E+03 E0= -.65699644E+03  d E =-.132343E-22

S11, as DFT relaxed it:
P1; a 9.866, b 9.867, c 18.281, α 89.9, β 82.2, γ 60.6
Ba 0.593 0.966 0.969
Ba 0.087 0.470 0.976
Ba 0.079 0.988 0.030
Ba 0.577 0.483 0.033
Ge 0.358 0.385 0.274
Ge 0.020 0.209 0.612
Ge 0.023 0.025 0.315
Ge 0.315 0.570 0.732
Ge 0.696 0.885 0.687
Ge 0.660 0.739 0.391
Br 0.976 0.220 0.739
Br 0.328 0.403 0.401
Br 0.230 0.824 0.763
Br 0.018 0.868 0.406
Br 0.812 0.270 0.339
Br 0.360 0.535 0.605
Br 0.434 0.560 0.228
Br 0.790 0.286 0.568
Br 0.760 0.960 0.791
Br 0.682 0.663 0.702
Br 0.879 0.579 0.441
Br 0.560 0.990 0.436
Br 0.480 0.658 0.424
Br 0.897 0.843 0.595
Br 0.711 0.721 0.265
Br 0.463 0.086 0.664
Br 0.796 0.153 0.933
Br 0.282 0.651 0.944
Br 0.759 0.599 0.911
Br 0.258 0.109 0.906
Br 0.385 0.297 0.062
Br 0.414 0.848 0.091
Br 0.907 0.347 0.099
Br 0.870 0.807 0.069
Br 0.119 0.514 0.777
Br 0.542 0.399 0.774
Br 0.996 0.913 0.210
Br 0.116 0.373 0.580
Br 0.119 0.453 0.242
Br 0.551 0.138 0.233
Br 0.205 0.965 0.562
Br 0.253 0.029 0.300
Ba has 7 Br at 3.18–3.64 Å; Ge has 4 Br at 2.27–2.31 Å.

The relaxation of S11 on the coarser k-mesh, printed by the script:
step   energy/eV  volume/Å³  force/(eV/Å)  pressure/GPa  cycles
   1  -656.94788   1520.992        0.2876         0.656      11
   2  -656.94435   1551.612         0.285         0.475      11
   3  -657.01488   1531.685        0.0221         0.021      11

VASP's OSZICAR for S11, on the final 3×3×2 k-mesh:
       N       E                     dE             d eps       ncg     rms          rms(c)
DAV:   1    -0.657047907592E+03   -0.65705E+03   -0.75026E+00  5744   0.124E+01    0.171E+00
DAV:   2    -0.657039001163E+03    0.89064E-02   -0.90437E-01  7280   0.507E+00    0.157E+00
DAV:   3    -0.657033481669E+03    0.55195E-02   -0.11751E-01  7584   0.117E+00    0.111E+00
DAV:   4    -0.657021923295E+03    0.11558E-01   -0.22853E-02  7576   0.766E-01    0.636E-01
DAV:   5    -0.657018488268E+03    0.34350E-02   -0.14988E-02  7224   0.418E-01    0.159E-01
DAV:   6    -0.657018214099E+03    0.27417E-03   -0.63176E-03  7304   0.229E-01    0.734E-02
DAV:   7    -0.657018003783E+03    0.21032E-03   -0.41404E-04  6952   0.761E-02    0.505E-02
DAV:   8    -0.657017911124E+03    0.92659E-04   -0.18029E-04  5616   0.477E-02    0.166E-02
DAV:   9    -0.657017907304E+03    0.38193E-05   -0.14892E-04  5192   0.346E-02    0.117E-02
DAV:  10    -0.657017907969E+03   -0.66471E-06   -0.20300E-05  3744   0.199E-02
   1 F= -.65701791E+03 E0= -.65701791E+03  d E =-.344676E-21

S12, as DFT relaxed it:
P1; a 8.379, b 9.900, c 19.397, α 75.5, β 86.5, γ 89.8
Ba 0.144 0.836 0.021
Ba 0.650 0.641 0.969
Ba 0.151 0.361 0.967
Ba 0.643 0.113 0.025
Ge 0.832 0.898 0.717
Ge 0.402 0.614 0.276
Ge 0.358 0.881 0.478
Ge 0.328 0.352 0.719
Ge 0.897 0.077 0.276
Ge 0.852 0.363 0.518
Br 0.795 0.387 0.910
Br 0.840 0.934 0.927
Br 0.604 0.793 0.781
Br 0.192 0.578 0.211
Br 0.829 0.869 0.605
Br 0.624 0.230 0.534
Br 0.830 0.128 0.718
Br 0.355 0.476 0.389
Br 0.346 0.109 0.926
Br 0.337 0.912 0.592
Br 0.582 0.755 0.465
Br 0.373 0.094 0.399
Br 0.638 0.543 0.231
Br 0.847 0.093 0.390
Br 0.050 0.791 0.771
Br 0.950 0.541 0.066
Br 0.298 0.672 0.908
Br 0.998 0.088 0.078
Br 0.542 0.408 0.774
Br 0.445 0.365 0.067
Br 0.098 0.392 0.782
Br 0.136 0.763 0.461
Br 0.326 0.491 0.606
Br 0.915 0.848 0.273
Br 0.331 0.123 0.718
Br 0.844 0.496 0.599
Br 0.073 0.225 0.531
Br 0.865 0.508 0.405
Br 0.127 0.197 0.232
Br 0.412 0.844 0.276
Br 0.494 0.806 0.079
Br 0.685 0.175 0.211
Ba has 6 or 7 Br at 3.18–3.62 Å; Ge has 4 Br at 2.27–2.31 Å.

The relaxation of S12 on the coarser k-mesh, printed by the script:
step   energy/eV  volume/Å³  force/(eV/Å)  pressure/GPa  cycles
   1  -656.86082   1545.629        0.2791         0.651      10
   2  -656.85505   1576.743        0.2747         0.499      11
   3   -656.9373   1554.591        0.0382         0.003      11

VASP's OSZICAR for S12, on the final 3×3×2 k-mesh:
       N       E                     dE             d eps       ncg     rms          rms(c)
DAV:   1    -0.656978800090E+03   -0.65698E+03   -0.76132E+00  5776   0.127E+01    0.174E+00
DAV:   2    -0.656961914923E+03    0.16885E-01   -0.86339E-01  7352   0.502E+00    0.162E+00
DAV:   3    -0.656957432157E+03    0.44828E-02   -0.10306E-01  7592   0.114E+00    0.113E+00
DAV:   4    -0.656946556901E+03    0.10875E-01   -0.22628E-02  7208   0.754E-01    0.621E-01
DAV:   5    -0.656943940143E+03    0.26168E-02   -0.14898E-02  7312   0.418E-01    0.162E-01
DAV:   6    -0.656943663142E+03    0.27700E-03   -0.59707E-03  7368   0.212E-01    0.747E-02
DAV:   7    -0.656943554225E+03    0.10892E-03   -0.59590E-04  7064   0.771E-02    0.590E-02
DAV:   8    -0.656943478568E+03    0.75657E-04   -0.11182E-04  5464   0.376E-02    0.280E-02
DAV:   9    -0.656943477063E+03    0.15052E-05   -0.64640E-05  4792   0.265E-02
   1 F= -.65694348E+03 E0= -.65694348E+03  d E =-.267531E-17

S13, as DFT relaxed it:
P-1; a 9.833, b 9.905, c 18.002, α 81.4, β 81.7, γ 61.2
Ba 2i 0.248 0.497 0.986
Ba 2i 0.761 0.002 0.954
Ge 2i 0.543 0.330 0.260
Ge 2i 0.140 0.347 0.624
Ge 2i 0.204 0.958 0.334
Br 2i 0.134 0.310 0.752
Br 2i 0.514 0.320 0.389
Br 2i 0.269 0.907 0.772
Br 2i 0.221 0.807 0.444
Br 2i 0.992 0.195 0.344
Br 2i 0.619 0.516 0.214
Br 2i 0.893 0.513 0.593
Br 2i 0.828 0.155 0.761
Br 2i 0.775 0.879 0.429
Br 2i 0.691 0.554 0.419
Br 2i 0.573 0.022 0.697
Br 2i 0.969 0.187 0.928
Br 2i 0.417 0.706 0.952
Br 2i 0.935 0.658 0.896
Br 2i 0.395 0.161 0.916
Br 2i 0.692 0.598 0.783
Ba has 7 Br at 3.16–3.68 Å; Ge has 4 Br at 2.27–2.31 Å.

The relaxation of S13 on the coarser k-mesh, printed by the script:
step   energy/eV  volume/Å³  force/(eV/Å)  pressure/GPa  cycles
   1  -656.96488   1505.903        0.2729         0.632      11
   2  -656.95689   1536.217        0.2685         0.446      12
   3  -657.03236    1513.17        0.0217          0.02      11

VASP's OSZICAR for S13, on the final 3×3×2 k-mesh:
       N       E                     dE             d eps       ncg     rms          rms(c)
DAV:   1    -0.657063660677E+03   -0.65706E+03   -0.76129E+00  5888   0.127E+01    0.171E+00
DAV:   2    -0.657053376585E+03    0.10284E-01   -0.88986E-01  7416   0.517E+00    0.163E+00
DAV:   3    -0.657050320418E+03    0.30562E-02   -0.11142E-01  7520   0.111E+00    0.115E+00
DAV:   4    -0.657039555235E+03    0.10765E-01   -0.20949E-02  7464   0.749E-01    0.657E-01
DAV:   5    -0.657036389966E+03    0.31653E-02   -0.14942E-02  7216   0.421E-01    0.164E-01
DAV:   6    -0.657036195672E+03    0.19429E-03   -0.63145E-03  7496   0.222E-01    0.759E-02
DAV:   7    -0.657036061475E+03    0.13420E-03   -0.40314E-04  6832   0.718E-02    0.573E-02
DAV:   8    -0.657036006537E+03    0.54938E-04   -0.12947E-04  5632   0.380E-02    0.200E-02
DAV:   9    -0.657036008158E+03   -0.16214E-05   -0.66497E-05  4856   0.235E-02
   1 F= -.65703601E+03 E0= -.65703601E+03  d E =-.117968E-21

S19, as DFT relaxed it:
P1; a 8.527, b 9.862, c 18.970, α 93.2, β 96.2, γ 90.1
Ba 0.752 0.047 0.555
Ba 0.240 0.813 0.496
Ba 0.257 0.314 0.549
Ba 0.736 0.539 0.488
Ge 0.534 0.382 0.245
Ge 0.942 0.864 0.791
Ge 0.039 0.935 0.253
Ge 0.457 0.300 0.796
Ge 0.506 0.973 0.040
Ge 0.000 0.483 0.009
Br 0.584 0.821 0.437
Br 0.040 0.082 0.459
Br 0.714 0.751 0.752
Br 0.909 0.347 0.605
Br 0.522 0.838 0.134
Br 0.029 0.371 0.112
Br 0.782 0.617 0.007
Br 0.725 0.108 0.046
Br 0.488 0.829 0.940
Br 0.289 0.107 0.037
Br 0.210 0.623 0.003
Br 0.977 0.329 0.914
Br 0.032 0.166 0.257
Br 0.224 0.357 0.732
Br 0.528 0.450 0.131
Br 0.087 0.522 0.435
Br 0.157 0.733 0.775
Br 0.944 0.771 0.585
Br 0.333 0.475 0.300
Br 0.954 0.062 0.732
Br 0.526 0.152 0.243
Br 0.545 0.255 0.455
Br 0.033 0.846 0.139
Br 0.409 0.037 0.612
Br 0.451 0.595 0.588
Br 0.475 0.423 0.902
Br 0.834 0.852 0.306
Br 0.657 0.351 0.731
Br 0.770 0.458 0.306
Br 0.273 0.871 0.315
Br 0.946 0.930 0.909
Br 0.455 0.076 0.818
Ba has 7 Br at 3.22–3.60 Å; Ge has 4 Br at 2.27–2.31 Å.

The relaxation of S19 on the coarser k-mesh, printed by the script:
step   energy/eV  volume/Å³  force/(eV/Å)  pressure/GPa  cycles
   1  -656.84089   1568.336        0.2834         0.649      10
   2  -656.83828   1599.906        0.2816         0.487      11
   3   -656.9182   1583.376        0.0365        -0.009      11

VASP's OSZICAR for S19, on the final 3×3×2 k-mesh:
       N       E                     dE             d eps       ncg     rms          rms(c)
DAV:   1    -0.656952554995E+03   -0.65695E+03   -0.74710E+00  5712   0.123E+01    0.173E+00
DAV:   2    -0.656943814358E+03    0.87406E-02   -0.91659E-01  7264   0.507E+00    0.152E+00
DAV:   3    -0.656936977119E+03    0.68372E-02   -0.11425E-01  7560   0.117E+00    0.108E+00
DAV:   4    -0.656925941678E+03    0.11035E-01   -0.23453E-02  7312   0.759E-01    0.608E-01
DAV:   5    -0.656922936874E+03    0.30048E-02   -0.14334E-02  7472   0.413E-01    0.154E-01
DAV:   6    -0.656922668448E+03    0.26843E-03   -0.59194E-03  7312   0.204E-01    0.713E-02
DAV:   7    -0.656922462989E+03    0.20546E-03   -0.38945E-04  7152   0.742E-02    0.507E-02
DAV:   8    -0.656922348687E+03    0.11430E-03   -0.19923E-04  5424   0.528E-02    0.143E-02
DAV:   9    -0.656922341877E+03    0.68099E-05   -0.15288E-04  5136   0.312E-02    0.131E-02
DAV:  10    -0.656922340141E+03    0.17358E-05   -0.12065E-05  3552   0.192E-02
   1 F= -.65692234E+03 E0= -.65692234E+03  d E =-.328816E-28

S50, as DFT relaxed it:
P1; a 8.074, b 8.439, c 22.780, α 99.8, β 99.8, γ 90.2
Ba 0.825 0.212 0.560
Ba 0.335 0.281 0.464
Ba 0.324 0.821 0.557
Ba 0.836 0.665 0.465
Ge 0.546 0.863 0.773
Ge 0.257 0.055 0.247
Ge 0.401 0.719 0.009
Ge 0.044 0.364 0.773
Ge 0.757 0.566 0.241
Ge 0.902 0.218 0.012
Br 0.105 0.480 0.557
Br 0.053 0.014 0.464
Br 0.200 0.604 0.418
Br 0.960 0.891 0.602
Br 0.455 0.182 0.602
Br 0.235 0.328 0.710
Br 0.070 0.616 0.831
Br 0.559 0.112 0.833
Br 0.793 0.353 0.290
Br 0.776 0.796 0.313
Br 0.002 0.026 0.184
Br 0.470 0.030 0.192
Br 0.862 0.416 0.955
Br 0.884 0.969 0.953
Br 0.661 0.756 0.068
Br 0.193 0.736 0.066
Br 0.604 0.555 0.559
Br 0.779 0.333 0.714
Br 0.558 0.932 0.466
Br 0.700 0.300 0.425
Br 0.740 0.852 0.711
Br 0.284 0.828 0.713
Br 0.072 0.170 0.833
Br 0.583 0.665 0.831
Br 0.275 0.875 0.311
Br 0.273 0.309 0.304
Br 0.494 0.544 0.184
Br 0.963 0.574 0.184
Br 0.366 0.916 0.950
Br 0.384 0.468 0.951
Br 0.164 0.257 0.070
Br 0.698 0.233 0.071
Ba has 8 Br at 3.16–3.76 Å; Ge has 4 Br at 2.27–2.31 Å.

The relaxation of S50 on the coarser k-mesh, printed by the script:
step   energy/eV  volume/Å³  force/(eV/Å)  pressure/GPa  cycles
   1   -656.8915     1494.7         0.292         0.697      12
   2  -656.89036   1524.786        0.2886         0.501      13
   3  -656.97412   1506.157        0.0302         0.028      10

VASP's OSZICAR for S50, on the final 3×3×1 k-mesh:
       N       E                     dE             d eps       ncg     rms          rms(c)
DAV:   1    -0.657027409432E+03   -0.65703E+03   -0.75815E+00  2936   0.128E+01    0.176E+00
DAV:   2    -0.657017847278E+03    0.95622E-02   -0.10255E+00  3752   0.529E+00    0.155E+00
DAV:   3    -0.657008291616E+03    0.95557E-02   -0.97243E-02  3792   0.114E+00    0.112E+00
DAV:   4    -0.656995505581E+03    0.12786E-01   -0.23396E-02  3472   0.712E-01    0.599E-01
DAV:   5    -0.656991898171E+03    0.36074E-02   -0.17686E-02  3728   0.436E-01    0.146E-01
DAV:   6    -0.656991630580E+03    0.26759E-03   -0.58582E-03  3504   0.201E-01    0.764E-02
DAV:   7    -0.656991239962E+03    0.39062E-03   -0.61304E-04  3424   0.934E-02    0.507E-02
DAV:   8    -0.656991138185E+03    0.10178E-03   -0.27383E-04  3080   0.512E-02    0.262E-02
DAV:   9    -0.656991099554E+03    0.38631E-04   -0.89885E-05  2592   0.407E-02    0.107E-02
DAV:  10    -0.656991105372E+03   -0.58174E-05   -0.12533E-04  2768   0.285E-02
   1 F= -.65699111E+03 E0= -.65699111E+03  d E =-.909327E-11

S61, as DFT relaxed it:
P1; a 7.872, b 8.627, c 22.191, α 84.4, β 86.7, γ 89.8
Ba 0.314 0.925 0.450
Ba 0.746 0.022 0.551
Ba 0.814 0.547 0.451
Ba 0.246 0.400 0.551
Ge 0.360 0.063 0.236
Ge 0.697 0.884 0.764
Ge 0.901 0.097 0.998
Ge 0.860 0.511 0.237
Ge 0.196 0.423 0.765
Ge 0.400 0.601 0.002
Br 0.720 0.910 0.411
Br 0.340 0.037 0.590
Br 0.522 0.676 0.544
Br 0.537 0.271 0.457
Br 0.854 0.287 0.301
Br 0.820 0.712 0.297
Br 0.610 0.057 0.179
Br 0.142 0.087 0.172
Br 0.208 0.645 0.700
Br 0.223 0.221 0.706
Br 0.443 0.885 0.819
Br 0.920 0.858 0.826
Br 0.385 0.364 0.058
Br 0.393 0.796 0.064
Br 0.151 0.103 0.940
Br 0.673 0.114 0.939
Br 0.220 0.582 0.411
Br 0.839 0.365 0.591
Br 0.037 0.198 0.458
Br 0.023 0.749 0.544
Br 0.321 0.832 0.297
Br 0.355 0.255 0.301
Br 0.110 0.546 0.180
Br 0.643 0.520 0.172
Br 0.732 0.116 0.705
Br 0.705 0.694 0.699
Br 0.945 0.405 0.822
Br 0.422 0.408 0.826
Br 0.887 0.870 0.061
Br 0.891 0.303 0.056
Br 0.649 0.615 0.943
Br 0.169 0.627 0.943
Ba has 8 Br at 3.21–3.62 Å; Ge has 4 Br at 2.28–2.30 Å.

The relaxation of S61 on the coarser k-mesh, printed by the script:
step   energy/eV  volume/Å³  force/(eV/Å)  pressure/GPa  cycles
   1   -656.9413   1488.823        0.3122           0.7      11
   2  -656.93097   1518.796         0.314         0.524      13
   3  -657.02974   1497.406        0.0354         0.014      11

VASP's OSZICAR for S61, on the final 3×3×1 k-mesh:
       N       E                     dE             d eps       ncg     rms          rms(c)
DAV:   1    -0.657089065723E+03   -0.65709E+03   -0.75011E+00  2856   0.124E+01    0.175E+00
DAV:   2    -0.657079188818E+03    0.98769E-02   -0.96618E-01  3648   0.530E+00    0.155E+00
DAV:   3    -0.657072438589E+03    0.67502E-02   -0.12483E-01  3776   0.122E+00    0.110E+00
DAV:   4    -0.657060213002E+03    0.12226E-01   -0.21395E-02  3592   0.693E-01    0.649E-01
DAV:   5    -0.657055636767E+03    0.45762E-02   -0.15036E-02  3520   0.441E-01    0.167E-01
DAV:   6    -0.657055358125E+03    0.27864E-03   -0.72310E-03  3696   0.250E-01    0.747E-02
DAV:   7    -0.657055087657E+03    0.27047E-03   -0.46840E-04  3544   0.804E-02    0.525E-02
DAV:   8    -0.657054947451E+03    0.14021E-03   -0.18924E-04  2832   0.460E-02    0.235E-02
DAV:   9    -0.657054938662E+03    0.87893E-05   -0.13339E-04  2648   0.341E-02    0.125E-02
DAV:  10    -0.657054933270E+03    0.53916E-05   -0.33220E-05  2056   0.253E-02
   1 F= -.65705493E+03 E0= -.65705493E+03  d E =-.536375E-16

S388, as DFT relaxed it:
P1; a 5.396, b 7.827, c 17.300, α 89.1, β 81.4, γ 89.3
Ba 0.162 0.858 0.163
Ba 0.680 0.323 0.072
Ge 0.300 0.590 0.390
Ge 0.165 0.094 0.626
Ge 0.546 0.598 0.846
Br 0.708 0.735 0.069
Br 0.631 0.071 0.223
Br 0.922 0.336 0.628
Br 0.336 0.082 0.738
Br 0.930 0.855 0.619
Br 0.607 0.575 0.284
Br 0.134 0.446 0.166
Br 0.233 0.610 0.950
Br 0.784 0.836 0.843
Br 0.069 0.836 0.377
Br 0.381 0.581 0.732
Br 0.212 0.110 0.012
Br 0.465 0.103 0.518
Br 0.477 0.606 0.502
Br 0.778 0.351 0.860
Br 0.057 0.354 0.395
Ba has 7 Br at 3.23–3.66 Å; Ge has 4 Br at 2.27–2.31 Å.

The relaxation of S388 on the coarser k-mesh, printed by the script:
step   energy/eV  volume/Å³  force/(eV/Å)  pressure/GPa  cycles
   1  -328.26652    713.874        0.2956         0.738      11
   2  -328.26852     728.24        0.2934          0.57      11
   3   -328.3023    722.201        0.0192         0.023      11

VASP's OSZICAR for S388, on the final 5×3×2 k-mesh:
       N       E                     dE             d eps       ncg     rms          rms(c)
DAV:   1    -0.328330815954E+03   -0.32833E+03   -0.37031E+00  4616   0.122E+01    0.118E+00
DAV:   2    -0.328329409931E+03    0.14060E-02   -0.45852E-01  6008   0.511E+00    0.104E+00
DAV:   3    -0.328324972122E+03    0.44378E-02   -0.54043E-02  6168   0.113E+00    0.752E-01
DAV:   4    -0.328319522480E+03    0.54496E-02   -0.11728E-02  5864   0.703E-01    0.398E-01
DAV:   5    -0.328318289418E+03    0.12331E-02   -0.63580E-03  6040   0.354E-01    0.948E-02
DAV:   6    -0.328318035317E+03    0.25410E-03   -0.16002E-03  6392   0.167E-01    0.404E-02
DAV:   7    -0.328317995624E+03    0.39692E-04   -0.20249E-04  5080   0.564E-02    0.268E-02
DAV:   8    -0.328317961461E+03    0.34163E-04   -0.54727E-05  4704   0.447E-02    0.810E-03
DAV:   9    -0.328317965112E+03   -0.36510E-05   -0.35503E-05  3856   0.216E-02
   1 F= -.32831797E+03 E0= -.32831797E+03  d E =-.415627E-11

Ba2GeBr6, as DFT relaxed it:
P21/c; a 6.922, b 8.436, c 12.141, α 90.0, β 123.3, γ 90.0
Ba 4e 0.788 0.110 0.243
Ge 2d 0.500 0.000 0.500
Br 4e 0.337 0.525 0.735
Br 4e 0.708 0.802 0.053
Br 4e 0.109 0.831 0.447
Ba has 8 Br at 3.25–3.45 Å; Ge has 6 Br at 2.77–2.82 Å.

The relaxation of Ba2GeBr6 on the coarser k-mesh, printed by the script:
step   energy/eV  volume/Å³  force/(eV/Å)  pressure/GPa  cycles
   1  -326.92135    609.366        0.0445        -0.461       8
   2  -326.95292    597.243        0.0423        -0.054      10
   3  -326.96768    592.462        0.0141         0.015      10

VASP's OSZICAR for Ba2GeBr6, on the final 4×3×3 k-mesh:
       N       E                     dE             d eps       ncg     rms          rms(c)
DAV:   1    -0.326963938232E+03   -0.32696E+03   -0.38344E+00  3304   0.110E+01    0.129E+00
DAV:   2    -0.326969023475E+03   -0.50852E-02   -0.26230E-01  4928   0.413E+00    0.844E-01
DAV:   3    -0.326965757196E+03    0.32663E-02   -0.42541E-02  4536   0.109E+00    0.400E-01
DAV:   4    -0.326966562780E+03   -0.80558E-03   -0.56279E-03  4368   0.324E-01    0.255E-01
DAV:   5    -0.326966554756E+03    0.80235E-05   -0.67490E-04  4472   0.162E-01    0.102E-01
DAV:   6    -0.326966583805E+03   -0.29049E-04   -0.16820E-04  4568   0.591E-02    0.337E-02
DAV:   7    -0.326966581583E+03    0.22215E-05   -0.65326E-06  2576   0.225E-02
   1 F= -.32696658E+03 E0= -.32696658E+03  d E =-.280421E-27

BaBr3, as DFT relaxed it:
P21/m; a 5.760, b 5.378, c 8.575, α 90.0, β 99.3, γ 90.0
Ba 2e 0.299 0.250 0.712
Br 2e 0.403 0.250 0.128
Br 2e 0.091 0.750 0.872
Br 2e 0.758 0.250 0.542
Ba has 9 Br at 3.21–3.53 Å.

The relaxation of BaBr3 on the coarser k-mesh, printed by the script:
step   energy/eV  volume/Å³  force/(eV/Å)  pressure/GPa  cycles
   1  -147.71708    281.199        0.0635        -0.409       9
   2  -147.74806    275.556        0.0708        -0.123       9
   3  -147.78199    271.223        0.0787         0.004       9
   4  -147.81525    267.172        0.0879         0.124       9
   5  -147.84554    263.341        0.0847         0.257       9
   6  -147.86663    260.032        0.0627         0.379       9
   7  -147.87369    259.845         0.045         0.232      16
   8    -147.876    260.574        0.0202         0.143      12
   9  -147.87706      261.3        0.0049         0.059      12
  10  -148.20126      261.3        0.0806        -0.183       8
  11  -148.19353    266.552        0.0852        -0.709      11
  12  -148.22356    261.804        0.0132         0.093       8
  13  -148.22471    262.093        0.0043         0.003      12

VASP's OSZICAR for BaBr3, on the final 6×6×4 k-mesh:
       N       E                     dE             d eps       ncg     rms          rms(c)
DAV:   1    -0.148233451632E+03   -0.14823E+03   -0.16384E+00  6096   0.825E+00    0.103E+00
DAV:   2    -0.148230763370E+03    0.26883E-02   -0.90222E-02  7408   0.209E+00    0.634E-01
DAV:   3    -0.148224823391E+03    0.59400E-02   -0.41976E-02  6984   0.899E-01    0.177E-01
DAV:   4    -0.148224599091E+03    0.22430E-03   -0.70663E-03  6400   0.441E-01    0.955E-02
DAV:   5    -0.148224685514E+03   -0.86423E-04   -0.71697E-04  7152   0.149E-01    0.339E-02
DAV:   6    -0.148224707525E+03   -0.22011E-04   -0.61859E-05  6512   0.403E-02    0.113E-02
DAV:   7    -0.148224709201E+03   -0.16759E-05   -0.11258E-05  5880   0.270E-02
   1 F= -.14822471E+03 E0= -.14822471E+03  d E =-.211666E-14

GeBr2, as DFT relaxed it:
P21/c; a 11.742, b 9.009, c 6.931, α 90.0, β 102.3, γ 90.0
Ge 4e 0.991 0.130 0.725
Ge 4e 0.547 0.346 0.786
Br 4e 0.662 0.122 0.735
Br 4e 0.116 0.331 0.601
Br 4e 0.862 0.436 0.822
Br 4e 0.401 0.200 0.941
Ge has 3 or 4 Br at 2.49–2.94 Å.

The relaxation of GeBr2 on the coarser k-mesh, printed by the script:
step   energy/eV  volume/Å³  force/(eV/Å)  pressure/GPa  cycles
   1  -329.62989    834.164        0.1266         -0.74      10
   2  -329.72889    817.573         0.135        -0.681      10
   3  -329.82374    801.784        0.1346        -0.625      11
   4  -329.90654    787.425        0.1392        -0.553      11
   5   -329.9855    772.671        0.1368        -0.472      10
   6  -330.06033    756.683        0.1202        -0.361      10
   7  -330.11012     741.89         0.094        -0.218      10
   8  -330.14416    721.698        0.0606          0.02      10
   9  -330.14785    713.987        0.0336         0.079       9
  10  -330.15122    716.505        0.0175         0.054      11

VASP's OSZICAR for GeBr2, on the final 4×3×2 k-mesh:
       N       E                     dE             d eps       ncg     rms          rms(c)
DAV:   1    -0.330222031033E+03   -0.33022E+03   -0.57550E+00  4368   0.184E+01    0.133E+00
DAV:   2    -0.330152109445E+03    0.69922E-01   -0.55868E-01  4984   0.750E+00    0.853E-01
DAV:   3    -0.330156829676E+03   -0.47202E-02   -0.92098E-02  5768   0.193E+00    0.861E-01
DAV:   4    -0.330158092290E+03   -0.12626E-02   -0.37461E-03  5328   0.458E-01    0.696E-01
DAV:   5    -0.330159083246E+03   -0.99096E-03   -0.24730E-03  4448   0.360E-01    0.184E-01
DAV:   6    -0.330159069629E+03    0.13618E-04   -0.44285E-04  5632   0.171E-01    0.630E-02
DAV:   7    -0.330159040063E+03    0.29566E-04   -0.23207E-05  2776   0.341E-02    0.223E-02
DAV:   8    -0.330159025854E+03    0.14209E-04   -0.13433E-05  1936   0.225E-02    0.748E-03
DAV:   9    -0.330159024600E+03    0.12533E-05   -0.66354E-06  1920   0.246E-02
   1 F= -.33015902E+03 E0= -.33015902E+03  d E =-.768359E-16

GeBr3, as DFT relaxed it:
C2/m; a 6.647, b 11.514, c 7.571, α 90.0, β 107.3, γ 90.0
Ge 4i 0.448 0.000 0.332
Br 4i 0.747 0.000 0.240
Br 8j 0.752 0.336 0.227
Ge has 3 Br at 2.29 Å.

The relaxation of GeBr3 on the coarser k-mesh, printed by the script:
step   energy/eV  volume/Å³  force/(eV/Å)  pressure/GPa  cycles
   1  -110.29152    303.798        0.0662        -0.448       8
   2   -110.3108    297.762        0.0704        -0.366       9
   3  -110.35199    276.334        0.0619         0.047      11
   4  -110.35289    276.226        0.0121         0.032      10
   5  -110.35311    276.554        0.0065         0.008      10

VASP's OSZICAR for GeBr3, on the final 4×4×3 k-mesh:
       N       E                     dE             d eps       ncg     rms          rms(c)
DAV:   1    -0.110359839376E+03   -0.11036E+03   -0.13479E+00  1984   0.117E+01    0.845E-01
DAV:   2    -0.110352725131E+03    0.71142E-02   -0.10867E-01  2576   0.415E+00    0.648E-01
DAV:   3    -0.110353257072E+03   -0.53194E-03   -0.10849E-02  2704   0.942E-01    0.465E-01
DAV:   4    -0.110353780855E+03   -0.52378E-03   -0.16702E-03  2480   0.479E-01    0.112E-01
DAV:   5    -0.110353803460E+03   -0.22605E-04   -0.18261E-04  2768   0.110E-01    0.307E-02
DAV:   6    -0.110353799418E+03    0.40429E-05   -0.13292E-05  2152   0.260E-02    0.912E-03
DAV:   7    -0.110353799168E+03    0.24997E-06   -0.18320E-06  1208   0.170E-02
   1 F= -.11035380E+03 E0= -.11035380E+03  d E =-.182822E-20
